# Phonons of PbF4 in DFT: Dy3V3Pb2F32

Calculated with VASP (r²SCAN+rVV10) and phonopy.

## The displacements

| Run | Atom | Displacement (Å) | Energy above the undisplaced cell (meV) | Restoring force over displacement (eV/Å²) | Electronic steps |
| --- | --- | --- | --- | --- | --- |
| 1 | Pb 1 | −0.0000 −0.0148 −0.0134 | −0.02 | 30.659 | 9 |
| 2 | F 17 | −0.0000 −0.0148 −0.0134 | −3.80 | 10.213 | 8 |
| 3 | F 33 | 0.0087 −0.0087 −0.0157 | −5.20 | 4.449 | 9 |
| 4 | F 17 | 0.0000 0.0148 0.0134 | −4.36 | 10.522 | 8 |
| 5 | Pb 1 | 0.0000 0.0148 0.0134 | −0.02 | 30.664 | 8 |
| 6 | F 33 | −0.0087 0.0087 0.0157 | −5.20 | 4.455 | 9 |

## The run that the report quotes

```
DAV:   2    -0.123286355883E+04    0.20523E+00   -0.12699E+00  1544   0.576E+00    0.160E+00
DAV:   3    -0.123286324674E+04    0.31209E-03   -0.13238E-01  1496   0.175E+00    0.844E-01
DAV:   4    -0.123286487784E+04   -0.16311E-02   -0.21588E-02  1128   0.106E+00    0.202E-01
DAV:   5    -0.123286502146E+04   -0.14363E-03   -0.35320E-03  1600   0.326E-01    0.579E-02
DAV:   6    -0.123286505395E+04   -0.32486E-04   -0.54391E-04  1592   0.113E-01    0.343E-02
DAV:   7    -0.123286504220E+04    0.11743E-04   -0.87849E-05  1392   0.594E-02    0.718E-03
DAV:   8    -0.123286503987E+04    0.23364E-05   -0.44611E-06   688   0.135E-02
   1 F= -.12328650E+04 E0= -.12328650E+04  d E =-.378058E-14
```

```
  FREE ENERGIE OF THE ION-ELECTRON SYSTEM (eV)
  ---------------------------------------------------
  free  energy   TOTEN  =     -1232.86503987 eV

  energy  without entropy=    -1232.86503987  energy(sigma->0) =    -1232.86503987
 POSITION                                       TOTAL-FORCE (eV/Angst)
 -----------------------------------------------------------------------------------
      8.56496     -0.00000      5.75885         0.000000      0.014130      0.293090
     12.84744      0.00000     -1.97411        -0.001059      0.001208      0.022585
      8.56496      0.00000     -1.97411         0.000000     -0.000165      0.019914
      4.28248      0.00000     -1.97411         0.001059      0.001208      0.022585
      8.56496     -4.28248     -1.97411         0.000000     -0.004531      0.029980
      4.28248     -4.28248     -1.97411         0.002087     -0.000199      0.022085
      8.56496     -4.28248     -9.70707         0.000000     -0.006623      0.015108
     12.84744     -4.28248     -1.97411        -0.002087     -0.000199      0.022085
     10.70620     -2.14124      1.89237         0.000077     -0.000579      0.020366
      6.42372     -2.14124      1.89237        -0.000077     -0.000579      0.020366
     10.70620     -2.14124     -5.84059        -0.000479      0.004130      0.026312
      6.42372     -2.14124     -5.84059         0.000479      0.004130      0.026312
     10.70620     -6.42372     -5.84059         0.001157      0.000643      0.022160
      6.42372     -6.42372     -5.84059        -0.001157      0.000643      0.022160
      2.14124     -6.42372     -5.84059        -0.007037     -0.003340      0.010915
     14.98868     -6.42372     -5.84059         0.007037     -0.003340      0.010915
     14.98868     -0.00000      0.00000         0.000547      0.005661      0.005836
     10.70620      0.00000     -0.00000         0.000025     -0.000260     -0.000504
      6.42372      0.00000      0.00000        -0.000025     -0.000260     -0.000504
      2.14124      0.00000      0.00000        -0.000547      0.005661      0.005836
      6.42372     -4.28248     -0.00000         0.012365     -0.003562      0.000414
     10.70620     -4.28248     -7.73296         0.012412     -0.003489      0.000448
      6.42372     -4.28248     -7.73296        -0.012412     -0.003489      0.000448
     10.70620     -4.28248      0.00000        -0.012365     -0.003562      0.000414
      8.56496     -2.14124      3.86648        -0.000000     -0.002600     -0.005533
     12.84744     -2.14124     -3.86648        -0.005663     -0.000064     -0.000645
      8.56496     -2.14124     -3.86648        -0.000000      0.003037     -0.000588
      4.28248     -2.14124     -3.86648         0.005663     -0.000064     -0.000645
      8.56496     -6.42372     -3.86648        -0.000000      0.003016     -0.000529
      4.28248     -6.42372     -3.86648        -0.005756      0.000004     -0.000701
      8.56496     -6.42372    -11.59944        -0.000000     -0.002740     -0.005684
     12.84744     -6.42372     -3.86648         0.005756      0.000004     -0.000701
      8.56496     -6.42372      0.00000         0.000000      0.095351      0.005013
     12.84744     -6.42372     -7.73296         0.001567      0.000144      0.000509
      8.56496     -6.42372     -7.73296        -0.000000     -0.006980     -0.000517
      4.28248     -6.42372     -7.73296        -0.001567      0.000144      0.000509
      8.56496     -2.14124      0.00000        -0.000000     -0.007169     -0.000495
      4.28248     -2.14124      0.00000         0.001521      0.000142      0.000368
      8.56496     -2.14124     -7.73296         0.000000      0.084187      0.006566
     12.84744     -2.14124      0.00000        -0.001521      0.000142      0.000368
     10.70620     -0.00000      3.86648         0.002813      0.004975     -0.003056
      6.42372     -0.00000      3.86648        -0.002813      0.004975     -0.003056
     10.70620      0.00000     -3.86648        -0.002901      0.005076     -0.003157
      6.42372      0.00000     -3.86648         0.002901      0.005076     -0.003157
     10.70620     -4.28248     -3.86648         0.000046      0.000461      0.001363
      6.42372     -4.28248     -3.86648        -0.000046      0.000461      0.001363
      2.14124     -4.28248     -3.86648         0.000081     -0.010958     -0.002672
     14.98868     -4.28248     -3.86648        -0.000081     -0.010958     -0.002672
      6.42372     -6.42372     -1.89237        -0.000452      0.002843     -0.017681
     10.70620     -6.42372     -9.62533        -0.000041     -0.001860     -0.023712
      6.42372     -6.42372     -9.62533         0.000041     -0.001860     -0.023712
     10.70620     -6.42372     -1.89237         0.000452      0.002843     -0.017681
      6.42372     -2.14124     -1.89237         0.001130     -0.000732     -0.021791
      2.14124     -2.14124     -1.89237         0.006836     -0.004537     -0.032682
     14.98868     -2.14124     -1.89237        -0.006836     -0.004537     -0.032682
     10.70620     -2.14124     -1.89237        -0.001130     -0.000732     -0.021791
      8.56496     -0.00000      1.97411        -0.000000     -0.001271     -0.023688
      4.28248     -0.00000      1.97411        -0.001048      0.000129     -0.020885
      8.56496      0.00000     -5.75885         0.000000      0.008718      0.268391
     12.84744     -0.00000      1.97411         0.001048      0.000129     -0.020885
      8.56496     -4.28248     -5.75885        -0.000000     -0.005689     -0.013485
      4.28248     -4.28248     -5.75885        -0.002035     -0.001429     -0.021469
      8.56496     -4.28248      1.97411        -0.000000     -0.007859     -0.028471
     12.84744     -4.28248     -5.75885         0.002035     -0.001429     -0.021469
     -0.00000     -8.55012     -7.71956        -0.000000     -0.289934     -0.594030
     12.84744      0.00000      0.00000         0.000282     -0.004014     -0.003142
      8.56496      0.00000      0.00000         0.000000      0.008612      0.005252
      4.28248      0.00000      0.00000        -0.000282     -0.004014     -0.003142
      8.56496     -4.28248      0.00000        -0.000000      0.064758     -0.003271
      4.28248     -4.28248      0.00000        -0.019280      0.003968     -0.001870
      8.56496     -4.28248     -7.73296        -0.000000      0.064264     -0.003043
      4.28248     -4.28248     -7.73296         0.019280      0.003968     -0.001870
      2.14124     -2.14124     -3.86648        -0.011173      0.010152      0.020632
      6.42372     -2.14124      3.86648         0.011173      0.010152      0.020632
     10.70620     -2.14124     -3.86648         0.008726     -0.009948     -0.001502
      6.42372     -2.14124     -3.86648        -0.008726     -0.009948     -0.001502
     10.70620     -6.42372     -3.86648        -0.008802     -0.009909     -0.001479
      6.42372     -6.42372     -3.86648         0.008802     -0.009909     -0.001479
      2.14124     -6.42372     -3.86648         0.011388      0.010090      0.020965
      6.42372     -6.42372    -11.59944        -0.011388      0.010090      0.020965
 -----------------------------------------------------------------------------------
    total drift:                                0.000018      0.003427     -0.000270
```

## Frequencies at the wave vectors that the supercell holds, in THz

(0.000, 0.000, 0.500): 0.75 0.75 2.03 3.37 3.37 3.51 3.51 4.38 5.58 5.72 5.72 14.25 14.25 16.80 18.40

(0.500, 0.000, −0.250): 0.83 1.46 2.30 3.59 3.92 4.53 4.67 4.69 5.16 6.36 6.42 14.24 14.50 17.09 18.14

(0.250, 0.250, 0.500): 1.46 2.68 3.11 3.38 3.76 3.83 4.38 4.41 5.44 6.35 6.50 13.52 14.53 17.22 18.33

(0.500, 0.500, 0.500): 1.66 2.12 2.72 3.00 3.91 4.85 4.86 5.13 5.62 6.88 7.06 12.73 14.59 17.54 18.11

Further known sources of error: the electrons' incomplete convergence; the phonons' missing dipole–dipole term.
